# A search for the whole electrode reaction for F2-1: Ge2Bi3Sb3F32

Its self-consistent runs, the preliminary ones and those for corrections included. Energies and band edges depend on the cutoff and k-points, and different programs and functionals share no zero
| Program | Functional | Cutoff (eV) | Cell | Å³/atom | k-points | Energy (eV) | Pressure (GPa) | Largest force (eV/Å) |
| --- | --- | --- | --- | --- | --- | --- | --- | --- |
| VASP | r2scan+rvv10 (spin) | 500 | Sb4F20 | 16.117 | 7 | −214.91532 |  | 0.2556 |
| VASP | r2scan+rvv10 | 600 | Sb4F20 | 13.867 | 6 | −215.24905 | −0.118 | 0.0320 |
| VASP | r2scan+rvv10 | 600 | Sb4F20 | 13.797 | 6 | −215.25058 | 0.140 | 0.0032 |
| VASP | r2scan+rvv10 | 600 | Sb4F20 | 13.797 | 24 | −215.25056 | 0.412 | 0.0062 |
| VASP | r2scan+rvv10 (spin) | 500 | Bi2Ge2F14 | 14.236 | 8 | −229.93893 |  | 0.1703 |
| VASP | r2scan+rvv10 | 600 | Bi2Ge2F14 | 13.704 | 6 | −229.97059 | 0.041 | 0.0163 |
| VASP | r2scan+rvv10 | 600 | Bi2Ge2F14 | 13.704 | 28 | −229.97036 | 0.002 | 0.0164 |
| VASP | r2scan+rvv10 (spin) | 500 | Sb2Bi2F16 | 14.417 | 14 | −262.16200 |  | 0.1628 |
| VASP | r2scan+rvv10 | 600 | Sb2Bi2F16 | 14.295 | 7 | −262.17020 | 0.096 | 0.0370 |
| VASP | r2scan+rvv10 | 600 | Sb2Bi2F16 | 14.295 | 38 | −262.17056 | 0.316 | 0.0311 |
| VASP | r2scan+rvv10 (spin) | 500 | Sb1F5 | 14.772 | 11 | −53.83589 |  | 0.1006 |
| VASP | r2scan+rvv10 | 600 | Sb1F5 | 13.246 | 9 | −53.86921 | −0.037 | 0.0068 |
| VASP | r2scan+rvv10 | 600 | Sb1F5 | 13.246 | 42 | −53.87094 | 0.016 | 0.0086 |
| VASP | r2scan+rvv10 (spin) | 500 | Li3Bi1 | 18.722 | 8 | −72.46453 |  | 0.0000 |
| VASP | r2scan+rvv10 | 600 | Li3Bi1 | 18.635 | 8 | −72.48126 | −0.002 | 0.0000 |
| VASP | r2scan+rvv10 | 600 | Li3Bi1 | 18.635 | 20 | −72.55106 | −0.133 | 0.0000 |
| VASP | r2scan+rvv10 (spin) | 500 | Li1F1 | 8.176 | 20 | −13.27824 |  | 0.0000 |
| VASP | r2scan+rvv10 | 600 | Li1F1 | 7.865 | 16 | −13.28396 | 0.098 | 0.0000 |
| VASP | r2scan+rvv10 | 600 | Li1F1 | 7.865 | 56 | −13.28395 | −0.220 | 0.0000 |
| VASP | r2scan+rvv10 (spin) | 500 | Li30Ge8 | 15.769 | 3 | −242.70577 |  | 0.0355 |
| VASP | r2scan+rvv10 | 600 | Li30Ge8 | 15.929 | 4 | −242.95610 | −0.040 | 0.0135 |
| VASP | r2scan+rvv10 | 600 | Li30Ge8 | 15.929 | 10 | −242.91080 | −0.140 | 0.0101 |
| VASP | r2scan+rvv10 (spin) | 500 | Li6Sb2 | 19.622 | 8 | −80.78822 |  | 0.0083 |
| VASP | r2scan+rvv10 | 600 | Li6Sb2 | 19.623 | 8 | −80.82006 | 0.002 | 0.0024 |
| VASP | r2scan+rvv10 | 600 | Li6Sb2 | 19.623 | 24 | −80.86802 | −0.198 | 0.0036 |
